# Excerpts of the DFT runs: SmMgScInF11

Calculated with VASP (r²SCAN+rVV10).

The nominal charges in SmMgScInF11 are Sm +3, Mg +2, Sc +3, In +3 and F -1.

VASP, the last line of OSZICAR for every state that had DFT:
polymorph F1, state F1-1, 60 atoms: 1 F= -.63171629E+03 E0= -.63171629E+03  d E =-.903338E-26
    E0 / atoms = -631.71629 / 60 = -10.52860 eV
polymorph F2, state F2-67, 45 atoms: 1 F= -.47330915E+03 E0= -.47330915E+03  d E =-.371753E-53
    E0 / atoms = -473.30915 / 45 = -10.51798 eV
polymorph F2, state F2-1, 45 atoms: 1 F= -.47327521E+03 E0= -.47327521E+03  d E =-.314712E-50
    E0 / atoms = -473.27521 / 45 = -10.51723 eV
polymorph F3, state F3-1, 30 atoms: 1 F= -.31550230E+03 E0= -.31550230E+03  d E =-.407102E-31
    E0 / atoms = -315.50230 / 30 = -10.51674 eV
polymorph F3, state F3-4, 60 atoms: 1 F= -.63097962E+03 E0= -.63097962E+03  d E =-.161553E-39
    E0 / atoms = -630.97962 / 60 = -10.51633 eV
polymorph F3, state F3-15, 60 atoms: 1 F= -.63094926E+03 E0= -.63094926E+03  d E =-.235153E-26
    E0 / atoms = -630.94926 / 60 = -10.51582 eV
polymorph F3, state F3-18, 60 atoms: 1 F= -.63091608E+03 E0= -.63091608E+03  d E =-.152794E-32
    E0 / atoms = -630.91608 / 60 = -10.51527 eV
polymorph S463, state S463, 60 atoms: 1 F= -.63042582E+03 E0= -.63042582E+03  d E =-.645820E-46
    E0 / atoms = -630.42582 / 60 = -10.50710 eV
polymorph F2, state F2-168, 45 atoms: 1 F= -.47280517E+03 E0= -.47280517E+03  d E =-.349443E-55
    E0 / atoms = -472.80517 / 45 = -10.50678 eV
polymorph F1, state F1-22, 60 atoms: 1 F= -.63024139E+03 E0= -.63024139E+03  d E =-.395729E-45
    E0 / atoms = -630.24139 / 60 = -10.50402 eV
polymorph S2062, state S1945, 30 atoms: 1 F= -.31502926E+03 E0= -.31502926E+03  d E =-.361673E-12
    E0 / atoms = -315.02926 / 30 = -10.50098 eV
polymorph S1060, state S1060, 45 atoms: 1 F= -.47251754E+03 E0= -.47251754E+03  d E =-.968690E-20
    E0 / atoms = -472.51754 / 45 = -10.50039 eV
polymorph S1421, state S1421, 15 atoms: 1 F= -.15739541E+03 E0= -.15739541E+03  d E =-.165786E-22
    E0 / atoms = -157.39541 / 15 = -10.49303 eV
polymorph F1, state F1-SQS, 60 atoms: 1 F= -.62934266E+03 E0= -.62934266E+03  d E =-.572375E-31
    E0 / atoms = -629.34266 / 60 = -10.48904 eV
polymorph F2, state F2-361, 45 atoms: 1 F= -.47196763E+03 E0= -.47196763E+03  d E =-.289508E-53
    E0 / atoms = -471.96763 / 45 = -10.48817 eV
The same for the competing phases that are in no reaction up to 1200 K:
F3In (a lone molecule), 4 atoms: 1 F= -.38309786E+02 E0= -.38309786E+02  d E =-.227768E-16
    E0 / atoms = -38.30979 / 4 = -9.57745 eV

VASP's OSZICAR for state F1-1:
       N       E                     dE             d eps       ncg     rms          rms(c)
DAV:   1    -0.631902084978E+03   -0.63190E+03   -0.94367E+00 13720   0.206E+01    0.388E+00
DAV:   2    -0.631721651371E+03    0.18043E+00   -0.10144E+00 13832   0.878E+00    0.202E+00
DAV:   3    -0.631715038207E+03    0.66132E-02   -0.22375E-01 14208   0.358E+00    0.160E+00
DAV:   4    -0.631716768344E+03   -0.17301E-02   -0.35697E-02 14208   0.195E+00    0.141E+00
DAV:   5    -0.631718011684E+03   -0.12433E-02   -0.87729E-03 13968   0.105E+00    0.282E-01
DAV:   6    -0.631716278006E+03    0.17337E-02   -0.68302E-03 13944   0.757E-01    0.604E-02
DAV:   7    -0.631716306350E+03   -0.28344E-04   -0.15238E-03 14128   0.339E-01    0.433E-02
DAV:   8    -0.631716290959E+03    0.15391E-04   -0.17132E-04 10208   0.139E-01
   1 F= -.63171629E+03 E0= -.63171629E+03  d E =-.903338E-26

VASP's OUTCAR for state F1-1, positions and forces, with the atoms in the order F F F F F F F F F F F F F F F F F F F F F F F F F F F F F F F F F F F F F F F F F F F F Mg Mg Mg Mg Sc Sc Sc Sc In In In In Sm Sm Sm Sm:
 POSITION                                       TOTAL-FORCE (eV/Angst)
 -----------------------------------------------------------------------------------
      2.31398      4.69771      7.23065         0.011213     -0.010240      0.009625
     -1.07476      1.80305      7.71065         0.001675     -0.004327     -0.000424
      7.33307     -0.89695      3.81603        -0.006585      0.010475     -0.012151
      8.86717     -1.35342      1.47018        -0.011213      0.010240     -0.009625
      1.82853      2.78350      5.08595         0.011735     -0.001581     -0.006454
      4.87235      2.44734      0.51395         0.006585      0.010475      0.012151
      5.31838      4.68938      2.45346        -0.014909     -0.003629     -0.007998
      4.25575     -0.43070      8.64331         0.005055     -0.011891      0.004151
      4.29411      1.99920      6.82432        -0.014909      0.003629     -0.007998
      6.30880      0.89695      8.18689        -0.006585     -0.010475     -0.012151
      9.35262      0.56079      3.61488        -0.011735      0.001581      0.006454
      8.78989     -1.78618      5.75221        -0.005395      0.007061     -0.006633
     -0.25128      3.84486      5.97379         0.002253     -0.002955      0.001740
     -0.05197     -0.24854      6.01097         0.000613      0.002160      0.000850
      1.36699      1.55811      7.31949         0.005395      0.007061      0.006633
      8.47262      3.00744      3.52626        -0.008243     -0.004368      0.008906
     11.43243     -0.50057      2.72705        -0.002253      0.002955     -0.001740
     12.02263     -2.06862      0.38295         0.002060     -0.003522      0.004726
      0.18278      1.27567      3.94702        -0.002060     -0.003522     -0.004726
     11.23311      3.59283      2.68987        -0.000613     -0.002160     -0.000850
     11.23164     -1.54124      5.36105        -0.001675     -0.004327      0.000424
      2.85279      3.90508      0.71509         0.011735      0.001581     -0.006454
      3.33825      1.99087      2.85979         0.011213      0.010240      0.009625
     -0.05049      4.88553      3.33978         0.001675      0.004327     -0.000424
      6.88703      1.34509      1.87651         0.014909     -0.003629      0.007998
      7.84290      1.35342      5.84105        -0.011213     -0.010240     -0.009625
      3.73279     -0.33685      0.80371         0.008243     -0.004368     -0.008906
      5.28002      0.43070      4.27245         0.005055      0.011891      0.004151
      6.92540      3.77499      0.05752        -0.005055      0.011891     -0.004151
      5.86277     -1.34509      6.24737         0.014909      0.003629      0.007998
      3.84808      4.24124      4.88481         0.006585     -0.010475      0.012151
      5.90113      2.91359      4.42838        -0.005055     -0.011891     -0.004151
      7.44835      3.68115      7.89713        -0.008243      0.004368      0.008906
      9.81415      1.78618      1.38134        -0.005395     -0.007061     -0.006633
      0.97230      0.24854      1.64011         0.000613     -0.002160      0.000850
      0.77299      2.84372      1.60292         0.002253      0.002955      0.001740
      2.39126      5.13047      2.94863         0.005395     -0.007061      0.006633
      8.32835     -0.56079      7.98575        -0.011735     -0.001581      0.006454
     10.20885      3.09575      7.06073        -0.000613      0.002160     -0.000850
     10.99837      2.06862      4.75381         0.002060      0.003522      0.004726
     -0.84149      5.41291      8.31789        -0.002060      0.003522     -0.004726
     10.40816      0.50057      7.09791        -0.002253     -0.002955     -0.001740
     12.25590      1.54124      0.99019        -0.001675      0.004327      0.000424
      2.70853      0.33685      5.17457         0.008243      0.004368     -0.008906
      5.59057     -1.67215      4.35042        -0.000000      0.000000      0.000000
     -0.51213      1.45626      2.18543         0.000000      0.007139      0.000000
      6.61484      1.67215     -0.02045         0.000000      0.000000      0.000000
     -1.53640      5.23233      6.55629         0.000000     -0.007139     -0.000000
      0.09304      1.81472      5.83930        -0.010147      0.005622      0.000748
     10.06384     -1.52957      7.23240         0.010147      0.005622     -0.000748
      1.11731      4.87386      1.46844        -0.010147     -0.005622      0.000748
     11.08811      1.52957      2.86154         0.010147     -0.005622     -0.000748
      6.24585     -1.30702      8.23595        -0.000928     -0.008246     -0.000741
      4.93530      4.65131      0.46489         0.000928      0.008246      0.000741
      7.27012      1.30702      3.86508        -0.000928      0.008246     -0.000741
      3.91103      2.03727      4.83575         0.000928     -0.008246      0.000741
      9.51211     -1.73925      3.60382        -0.009404     -0.003747      0.003810
      2.69330      1.60504      0.72615         0.009404     -0.003747     -0.003810
      8.48785      1.73925      7.97469        -0.009404      0.003747      0.003810
      1.66903      5.08354      5.09701         0.009404      0.003747     -0.003810
 -----------------------------------------------------------------------------------
    total drift:                                0.000000     -0.000000      0.000000
